# Thermoelectric transport: K3Na7Li8Si6O3F36, polymorph S15

The nominal charges in K3Na7Li8Si6O3F36 are K +1, Na +1, Li +1, Si +4, O -2 and F -1.

Seebeck coefficient from the bands alone at 300 K, by net doping, for S15 with a gap of 11.99 eV, in μV/K (VASP, r²SCAN without spin–orbit coupling; BoltzTraP2; ± is the largest change with a tenth of the k-points left out)
| State | Carriers | 10¹⁸ per cm³ | 10¹⁹ | 10²⁰ | 10¹⁹, with the rate following the density of states |
| --- | --- | --- | --- | --- | --- |
| S15 | electrons | −435 | −241 ± 1 | −84 | −197 |

Flat bands
The holes of S15 have a mass over 30, so a band's Seebeck coefficient doesn't apply to them.

No power factor or zT
Neither is given for holes and electrons, since their scattering wasn't calculated.
